# A search for the first reaction for S7: SrSn3PbTe9

Its self-consistent runs, the preliminary ones and those for corrections included. Energies and band edges depend on the cutoff and k-points, and different programs and functionals share no zero
| Program | Functional | Cutoff (eV) | Cell | Å³/atom | k-points | Energy (eV) | Pressure (GPa) | Largest force (eV/Å) |
| --- | --- | --- | --- | --- | --- | --- | --- | --- |
| VASP | r2scan+rvv10 (spin) | 500 | Sn3Te4 | 33.362 | 5 | −175.69430 |  | 0.2524 |
| VASP | r2scan+rvv10 | 600 | Sn3Te4 | 31.983 | 8 | −175.70281 | −0.030 | 0.0099 |
| VASP | r2scan+rvv10 | 600 | Sn3Te4 | 31.983 | 30 | −175.67772 | 0.106 | 0.1061 |
| VASP | r2scan+rvv10 (spin) | 500 | Sr1Te1 | 37.792 | 8 | −48.85987 |  | 0.0000 |
| VASP | r2scan+rvv10 | 600 | Sr1Te1 | 37.225 | 8 | −48.86227 | −0.003 | 0.0000 |
| VASP | r2scan+rvv10 | 600 | Sr1Te1 | 37.225 | 20 | −48.87360 | −0.071 | 0.0000 |
| VASP | r2scan+rvv10 (spin) | 500 | Sn1Te5Pb4 | 34.786 | 4 | −377.39932 |  | 0.1101 |
| VASP | r2scan+rvv10 | 600 | Sn1Te5Pb4 | 33.585 | 4 | −377.48116 | −0.010 | 0.0070 |
| VASP | r2scan+rvv10 | 600 | Sn1Te5Pb4 | 33.585 | 14 | −377.29503 | 0.330 | 0.0281 |
| VASP | r2scan+rvv10 (spin) | 500 | K6Cl5 | 34.375 | 8 | −99.92117 |  | 0.0998 |
| VASP | r2scan+rvv10 (spin) | 600 | K6Cl5 | 33.472 | 8 | −99.96918 | −0.010 | 0.0021 |
| VASP | r2scan+rvv10 | 500 | K6Cl5 | 33.472 | 10 | −99.70750 |  | 0.0521 |
| VASP | r2scan+rvv10 (spin) | 500 | K6Cl5 | 33.472 | 10 | −99.95143 |  | 0.0021 |
| VASP | r2scan+rvv10 (spin) | 600 | K6Cl5 | 33.472 | 24 | −99.97040 | 0.043 | 0.0023 |
| VASP | r2scan+rvv10 (spin) | 500 | Cl4K2 | 32.217 | 12 | −48.71531 |  | 0.0514 |
| VASP | r2scan+rvv10 | 600 | Cl4K2 | 30.913 | 9 | −48.74964 | −0.007 | 0.0246 |
| VASP | r2scan+rvv10 | 600 | Cl4K2 | 30.913 | 36 | −48.74955 | 0.051 | 0.0250 |
| VASP | r2scan+rvv10 (spin) | 500 | K1Cl1 | 31.008 | 8 | −18.44474 |  | 0.0000 |
| VASP | r2scan+rvv10 | 600 | K1Cl1 | 30.236 | 8 | −18.45050 | 0.006 | 0.0000 |
| VASP | r2scan+rvv10 | 600 | K1Cl1 | 30.236 | 20 | −18.45070 | 0.049 | 0.0000 |
| VASP | r2scan+rvv10 (spin) | 500 | K2Cl2 | 31.066 | 15 | −36.77317 |  | 0.0047 |
| VASP | r2scan+rvv10 | 600 | K2Cl2 | 30.262 | 12 | −36.78520 | 0.008 | 0.0013 |
| VASP | r2scan+rvv10 | 600 | K2Cl2 | 30.262 | 40 | −36.78557 | 0.051 | 0.0022 |
| VASP | r2scan+rvv10 (spin) | 500 | K1Cl1 | 27.181 | 10 | −18.37843 |  | 0.0000 |
| VASP | r2scan+rvv10 | 600 | K1Cl1 | 25.923 | 8 | −18.38989 | 0.049 | 0.0000 |
| VASP | r2scan+rvv10 | 600 | K1Cl1 | 25.923 | 28 | −18.39008 | 0.096 | 0.0000 |
| VASP | r2scan+rvv10 (spin) | 500 | K4Sr8Cl20 | 27.751 | 5 | −392.36026 |  | 0.0306 |
| VASP | r2scan+rvv10 | 600 | K4Sr8Cl20 | 26.917 | 3 | −392.46130 | −0.001 | 0.0073 |
| VASP | r2scan+rvv10 | 600 | K4Sr8Cl20 | 26.917 | 11 | −392.46541 | 0.064 | 0.0071 |
| VASP | r2scan+rvv10 (spin) | 500 | K4Sn2Te10 | 35.889 | 5 | −343.97591 |  | 0.0673 |
| VASP | r2scan+rvv10 | 600 | K4Sn2Te10 | 34.619 | 5 | −344.03734 | 0.054 | 0.0165 |
| VASP | r2scan+rvv10 | 600 | K4Sn2Te10 | 34.619 | 9 | −344.09256 | 0.017 | 0.0523 |
| VASP | r2scan+rvv10 (spin) | 500 | Sn7Te10 | 32.587 | 5 | −426.62160 |  | 0.2910 |
| VASP | r2scan+rvv10 | 600 | Sn7Te10 | 31.490 | 5 | −426.76500 | −0.048 | 0.0054 |
| VASP | r2scan+rvv10 | 600 | Sn7Te10 | 31.490 | 14 | −426.65153 | 0.007 | 0.1332 |
| VASP | r2scan+rvv10 | 600 | Sn7Te10 | 31.928 | 14 | −426.73567 | 0.035 | 0.0258 |
| VASP | r2scan+rvv10 (spin) | 500 | K4Sn2Te10 | 35.287 | 5 | −344.00654 |  | 0.0562 |
| VASP | r2scan+rvv10 | 600 | K4Sn2Te10 | 34.678 | 5 | −344.03759 | 0.017 | 0.0057 |
| VASP | r2scan+rvv10 | 600 | K4Sn2Te10 | 34.678 | 9 | −344.09304 | −0.029 | 0.0399 |
| VASP | r2scan+rvv10 (spin) | 500 | Te1Pb1 | 34.995 | 8 | −81.78217 |  | 0.0000 |
| VASP | r2scan+rvv10 | 600 | Te1Pb1 | 34.299 | 8 | −81.78840 | 0.060 | 0.0000 |
| VASP | r2scan+rvv10 | 600 | Te1Pb1 | 34.299 | 20 | −81.79851 | 0.003 | 0.0000 |
| VASP | r2scan+rvv10 (spin) | 500 | Sn4Te5 | 32.768 | 5 | −225.82507 |  | 0.0336 |
| VASP | r2scan+rvv10 | 600 | Sn4Te5 | 31.645 | 7 | −225.88027 | −0.003 | 0.0046 |
| VASP | r2scan+rvv10 | 600 | Sn4Te5 | 31.645 | 27 | −225.80692 | 0.174 | 0.1359 |
